# Thermal expansion and heat capacity: RbMg2Tl4HgI10, polymorph S253

The nominal charges in RbMg2Tl4HgI10 are Rb +1, Mg +2, Tl +1, Hg +1 and I -1.

Thermal expansion and heat capacity of polymorph S253, from harmonic phonons in the learned potential
| At 300 K | Value | Error bar | The bar covers |
| --- | --- | --- | --- |
| Volume expansion, first order (10⁻⁶/K) | 146.5 | ±6.2 | supercell, mesh and strain; the potential against DFT |
| Grüneisen parameter, αBV/Cv | 1.91 | ±0.04 | supercell, mesh and strain; the potential against DFT |
| Cp (J/(K mol of atoms)) | 26.56 | ±0.21 | supercell, mesh and strain; the expansion's bar |
| Vibrational entropy (J/(K mol of atoms)) | 58.88 | ±0.38 | supercell, mesh and strain; the potential against DFT |
| Static bulk modulus (GPa) | 13.7 | ±0.4 | supercell, mesh and strain; the potential against DFT |
| Cp (J/(g K)) | 0.197 | ±0.002 | supercell, mesh and strain; the expansion's bar |
| Debye temperature of the hot limit, from the mean square frequency (K) | 194 | not calculated | nothing |

Linear expansion of S253 at 300 K, to first order (10⁻⁶/K)
| Run | Along a | Along b | Along c | Least principal value | Middle | Greatest |
| --- | --- | --- | --- | --- | --- | --- |
| Main | 39.6 | 40.7 | 58.6 | 33.9 | 40.7 | 71.9 |
| Repeated with other settings | 38.9 | 48.8 | 49.4 | 31.2 | 48.8 | 64.4 |

Against temperature
| T (K) | Volume expansion, first order (10⁻⁶/K) | Volume expansion, quasi-harmonic over volume (10⁻⁶/K) | Cp, first order (J/(g K)) | Bulk modulus, quasi-harmonic over volume (GPa) |
| --- | --- | --- | --- | --- |
| 100 | 139.9 | none | 0.167 | none |
| 200 | 145.3 | none | 0.188 | none |
| 300 | 146.5 | none | 0.197 | none |

Sources of the error bar on the first-order volume expansion of S253, added in quadrature
| Source | Arithmetic | Change (10⁻⁶/K) |
| --- | --- | --- |
| supercell, mesh and strain | 144.37 − 146.47 | −2.10 |
| the potential against DFT | 146.47 × (0.97²/0.98 − 1) | −5.84 |

Limits and warnings
No bar covers anharmonicity beyond the quasi-harmonic level or the functional's error. The test against DFT enters only as overall ratios of the forces in a fixed cell, and strains nothing, so the potential's error can be far over these bars, most of all in the bulk modulus.
For S253 the route over volume gave too little to compare with, so the expansion's bar lacks the two theories' difference, which may be its largest part.
With the force constants interpolated between the supercell's own wave vectors, S253 has imaginary modes down to 0.05i THz, which are left out of any sum that meets them. They may be artefacts of that interpolation.
In S253 51% of the rms force at 300 K isn't harmonic, so its values at that temperature and above are rough.
For Hg in S253 44% of the rms force isn't harmonic at 100 K, so that element's motion is rough from there.
No separate long-range electric term is added to the phonons, so the splitting of longitudinal from transverse optical modes is missing at Γ and rough near it.
Values above room temperature assume that the phase survives.

Wall time and hardware
The relaxation and the phonons at rest, under strain and at each volume, with their tests, in the learned potential, for S253 (36 atoms in the cell): 9 s on one H100 and 20 CPU cores, both shared with up to five other calculations.
